# Inelastic neutron scattering: Na2Cu4TeCl8, polymorph S4

The nominal charges in Na2Cu4TeCl8 are Na +1, Cu +2, Te -2 and Cl -1.

Inelastic neutron scattering of polymorph S4: peaks of a powder's coherent one-phonon spectrum at 20 K, from the learned potential's phonons, averaged over Q from 2 to 10 1/Å
A peak is a bin, 0.60 meV wide, that stands over three combined standard errors above the dip between it and any higher one. The search starts after the first bin that lies wholly above 0.1 THz, and at most the ten highest are listed.
| Energy (meV) | THz | S (fm² per meV and atom) | Standard error of S over ten batches of directions |
| --- | --- | --- | --- |
| 5.1 | 1.22 | 0.7376 | ±0.0063 |
| 12.2 | 2.95 | 0.3340 | ±0.0065 |
| 14.0 | 3.38 | 0.3203 | ±0.0045 |
| 18.2 | 4.39 | 0.1599 | ±0.0031 |
| 20.0 | 4.82 | 0.2140 | ±0.0035 |
| 22.3 | 5.40 | 0.1892 | ±0.0015 |
| 24.1 | 5.83 | 0.1622 | ±0.0025 |
| 25.3 | 6.12 | 0.1419 | ±0.0029 |
| 30.7 | 7.42 | 0.1161 | ±0.0021 |
| 36.0 | 8.71 | 0.1067 | ±0.0023 |

Limits and warnings
The bars cover the sampling alone. Incoherent scattering, absorption, scattering by several phonons and the modes' widths are left out, as is which Q and E an instrument can reach.
For these phonons DFT's structure of S4 was relaxed afresh in the learned potential, which changed it by 2.9% in volume and up to 0.62 Å in an atom's place. The phonons are those of the result, which can differ from the search's structure too.
In S4 65% of the rms force at 300 K isn't harmonic, so its values at that temperature and above are rough.
For Na in S4 48% of the rms force isn't harmonic at 100 K, so that element's motion is rough from there.
No separate long-range electric term is added to the phonons, so the splitting of longitudinal from transverse optical modes is missing at Γ and rough near it.

Wall time and hardware
The phonons, the pair distributions and the neutron spectra together, in the learned potential, for S4 (30 atoms in the cell): 16 s on one H100 and 20 CPU cores, both shared with up to five other calculations.
